# Optical properties: In2Ni3Si3, polymorph S5

The nominal charges in In2Ni3Si3 are In +3, Ni +2 and Si -4.

Optical properties of In2Ni3Si3 in polymorph S5
Structure: S5 (C2/m), 16 atoms
Method: independent electrons in r²SCAN+rVV10, with an assumed damping of 0.1 eV
Left out: excitons, local fields (not in the ±; a field response has them), transitions that need a phonon, spin–orbit coupling in the spectrum, bands over 22 eV up
Not in the ±: the smearing and the few k-points, which can lower or raise VASP's plasma energy, in other structures often by over
  10%

VASP, squared plasma energy along x, y, z (eV²; no gap; filling smeared by 0.2 eV; no spin)
8×6×3: 11.137, 37.758, 12.192
8×7×3: 11.696, 33.211, 12.897
9×7×3: 10.387, 38.234, 14.381
mean: 11.073, 36.401, 13.157

Colour of reflected daylight (CIELAB)
L* 82, a* 1, b* 4

Values (of the mean spectrum of three close k-meshes; ± is their scatter, and at least the last digit; the count along a₃ wasn't varied)
Plasma energy of the free electrons, as a root mean square (eV): 4.50 ± 0.10
Least principal plasma energy (eV): 3.32 ± 0.08
Greatest principal plasma energy (eV): 6.03 ± 0.23
Plasma edge along x, where ε₁ first rises through zero (eV): 0.50 ± 0.22
Plasma edge along y, where ε₁ first rises through zero (eV): 18.21 ± 0.08
Plasma edge along z, where ε₁ first rises through zero (eV): 18.05 ± 10.19
Reflectance at 193 nm (%): 49.4 ± 0.2
Reflectance at 450 nm (%): 56.8 ± 0.1
Reflectance at 589 nm (%): 62.2 ± 0.5
Reflectance at 1550 nm (%): 74.7 ± 1.2

Wall time and hardware
Rough PBE steps, only to start the orbitals (for the spectrum), in VASP at 600 eV, 16 atoms of S5 (C2/m), 85 k-points, 107 bands: 390 s on 16 CPU cores (AMD EPYC)
r²SCAN+rVV10, self-consistent (for the spectrum), in VASP at 600 eV, 16 atoms of S5 (C2/m), 85 k-points, 107 bands: 721 s on 16 CPU cores (AMD EPYC)
r²SCAN+rVV10, dielectric function at the held density (for the spectrum), in VASP at 600 eV, 16 atoms of S5 (C2/m), 74 k-points, 176 bands: 882 s on 16 CPU cores (AMD EPYC)
r²SCAN+rVV10, dielectric function at the held density (for the spectrum; 2 runs of its k-mesh series together), in VASP at 600 eV, 16 atoms of S5 (C2/m), 85 k-points, 176 bands: 1942 s on 16 CPU cores (AMD EPYC)
